# Phonons of F1-1 in DFT: Cs16ScGaFeCoH28

Calculated with VASP (r²SCAN+rVV10) and phonopy.

## The displacements

| Run | Atom | Displacement (Å) | Energy above the undisplaced cell (meV) | Restoring force over displacement (eV/Å²) | Electronic steps |
| --- | --- | --- | --- | --- | --- |
| 1 | H 1 | 0.0200 0.0000 0.0000 | 0.41 | 1.826 | 29 |
| 2 | H 1 | −0.0027 0.0198 −0.0000 | 0.48 | 2.485 | 28 |
| 3 | H 1 | −0.0092 −0.0080 0.0159 | 0.39 | 1.796 | 29 |
| 4 | H 2 | 0.0200 0.0000 0.0000 | 1.02 | 6.243 | 29 |
| 5 | H 2 | −0.0027 0.0198 −0.0000 | 0.99 | 4.348 | 30 |
| 6 | H 2 | −0.0092 −0.0080 0.0159 | 0.47 | 1.466 | 29 |
| 7 | H 3 | 0.0200 0.0000 0.0000 | 0.14 | 0.757 | 29 |
| 8 | H 3 | −0.0027 0.0198 −0.0000 | 0.17 | 0.991 | 28 |
| 9 | H 3 | −0.0092 −0.0080 0.0159 | 0.27 | 1.301 | 29 |
| 10 | H 4 | 0.0200 0.0000 0.0000 | 0.52 | 2.743 | 29 |
| 11 | H 4 | −0.0027 0.0198 −0.0000 | 0.68 | 2.935 | 28 |
| 12 | H 4 | −0.0092 −0.0080 0.0159 | 0.44 | 2.082 | 28 |
| 13 | H 5 | 0.0200 0.0000 0.0000 | −0.02 | 0.942 | 29 |
| 14 | H 5 | −0.0027 0.0198 −0.0000 | 0.32 | 0.770 | 29 |
| 15 | H 5 | −0.0092 −0.0080 0.0159 | 0.40 | 1.470 | 29 |
| 16 | H 6 | 0.0200 0.0000 0.0000 | 0.29 | 1.209 | 31 |
| 17 | H 6 | −0.0027 0.0198 −0.0000 | 0.19 | 1.496 | 29 |
| 18 | H 6 | −0.0092 −0.0080 0.0159 | 0.23 | 1.330 | 29 |
| 19 | H 7 | 0.0200 0.0000 0.0000 | 1.05 | 4.905 | 29 |
| 20 | H 7 | −0.0027 0.0198 −0.0000 | 0.83 | 4.609 | 30 |
| 21 | H 7 | −0.0092 −0.0080 0.0159 | 0.81 | 4.284 | 30 |
| 22 | H 8 | 0.0200 0.0000 0.0000 | 0.11 | 0.869 | 29 |
| 23 | H 8 | −0.0027 0.0198 −0.0000 | 0.11 | 0.720 | 28 |
| 24 | H 8 | −0.0092 −0.0080 0.0159 | 0.21 | 0.896 | 29 |
| 25 | H 9 | 0.0200 0.0000 0.0000 | 0.71 | 3.375 | 29 |
| 26 | H 9 | −0.0027 0.0198 −0.0000 | 1.18 | 5.181 | 28 |
| 27 | H 9 | −0.0092 −0.0080 0.0159 | 0.96 | 4.968 | 28 |
| 28 | H 10 | 0.0200 0.0000 0.0000 | 0.57 | 3.198 | 28 |
| 29 | H 10 | −0.0027 0.0198 −0.0000 | 0.39 | 2.010 | 30 |
| 30 | H 10 | −0.0092 −0.0080 0.0159 | 0.27 | 1.232 | 29 |
| 31 | H 11 | 0.0200 0.0000 0.0000 | 1.29 | 6.833 | 28 |
| 32 | H 11 | −0.0027 0.0198 −0.0000 | 0.93 | 5.341 | 30 |
| 33 | H 11 | −0.0092 −0.0080 0.0159 | 1.59 | 7.216 | 29 |
| 34 | H 12 | 0.0200 0.0000 0.0000 | 1.33 | 6.493 | 28 |
| 35 | H 12 | −0.0027 0.0198 −0.0000 | 1.04 | 5.582 | 30 |
| 36 | H 12 | −0.0092 −0.0080 0.0159 | 0.94 | 4.294 | 28 |
| 37 | H 13 | 0.0200 0.0000 0.0000 | 1.44 | 7.982 | 29 |
| 38 | H 13 | −0.0027 0.0198 −0.0000 | 0.81 | 3.736 | 31 |
| 39 | H 13 | −0.0092 −0.0080 0.0159 | 1.29 | 5.609 | 30 |
| 40 | H 14 | 0.0200 0.0000 0.0000 | 0.55 | 3.224 | 28 |
| 41 | H 14 | −0.0027 0.0198 −0.0000 | 0.82 | 3.775 | 30 |
| 42 | H 14 | −0.0092 −0.0080 0.0159 | 0.75 | 3.995 | 28 |
| 43 | H 15 | 0.0200 0.0000 0.0000 | 0.45 | 2.402 | 28 |
| 44 | H 15 | −0.0027 0.0198 −0.0000 | 0.81 | 3.769 | 29 |
| 45 | H 15 | −0.0092 −0.0080 0.0159 | 0.22 | 2.141 | 28 |
| 46 | H 16 | 0.0200 0.0000 0.0000 | 1.20 | 5.727 | 28 |
| 47 | H 16 | −0.0027 0.0198 −0.0000 | 1.00 | 5.141 | 31 |
| 48 | H 16 | −0.0092 −0.0080 0.0159 | 1.05 | 5.192 | 30 |
| 49 | H 17 | 0.0200 0.0000 0.0000 | 1.13 | 4.835 | 29 |
| 50 | H 17 | −0.0027 0.0198 −0.0000 | 1.00 | 5.985 | 28 |
| 51 | H 17 | −0.0092 −0.0080 0.0159 | 0.74 | 3.622 | 29 |
| 52 | H 18 | 0.0200 0.0000 0.0000 | 0.24 | 1.532 | 28 |
| 53 | H 18 | −0.0027 0.0198 −0.0000 | 0.23 | 1.036 | 30 |
| 54 | H 18 | −0.0092 −0.0080 0.0159 | 0.27 | 1.239 | 29 |
| 55 | H 19 | 0.0200 0.0000 0.0000 | 0.16 | 0.756 | 29 |
| 56 | H 19 | −0.0027 0.0198 −0.0000 | 0.29 | 1.410 | 28 |
| 57 | H 19 | −0.0092 −0.0080 0.0159 | 0.31 | 1.221 | 29 |
| 58 | H 20 | 0.0200 0.0000 0.0000 | 0.44 | 1.958 | 29 |
| 59 | H 20 | −0.0027 0.0198 −0.0000 | 0.53 | 2.534 | 29 |
| 60 | H 20 | −0.0092 −0.0080 0.0159 | 0.76 | 4.257 | 28 |
| 61 | H 21 | 0.0200 0.0000 0.0000 | 1.56 | 7.482 | 29 |
| 62 | H 21 | −0.0027 0.0198 −0.0000 | 0.75 | 4.789 | 29 |
| 63 | H 21 | −0.0092 −0.0080 0.0159 | 0.69 | 2.145 | 29 |
| 64 | H 22 | 0.0200 0.0000 0.0000 | 1.05 | 4.259 | 30 |
| 65 | H 22 | −0.0027 0.0198 −0.0000 | 1.32 | 6.525 | 29 |
| 66 | H 22 | −0.0092 −0.0080 0.0159 | 1.32 | 8.528 | 30 |
| 67 | H 23 | 0.0200 0.0000 0.0000 | 0.15 | 2.053 | 29 |
| 68 | H 23 | −0.0027 0.0198 −0.0000 | 0.56 | 3.179 | 31 |
| 69 | H 23 | −0.0092 −0.0080 0.0159 | 1.78 | 7.848 | 28 |
| 70 | H 24 | 0.0200 0.0000 0.0000 | 0.31 | 1.583 | 33 |
| 71 | H 24 | −0.0027 0.0198 −0.0000 | 0.28 | 0.759 | 29 |
| 72 | H 24 | −0.0092 −0.0080 0.0159 | 0.55 | 2.350 | 28 |
| 73 | H 25 | 0.0200 0.0000 0.0000 | 0.90 | 2.710 | 28 |
| 74 | H 25 | −0.0027 0.0198 −0.0000 | 0.74 | 4.053 | 28 |
| 75 | H 25 | −0.0092 −0.0080 0.0159 | 0.39 | 1.575 | 29 |
| 76 | H 26 | 0.0200 0.0000 0.0000 | 0.76 | 2.909 | 29 |
| 77 | H 26 | −0.0027 0.0198 −0.0000 | 0.51 | 3.848 | 29 |
| 78 | H 26 | −0.0092 −0.0080 0.0159 | 0.53 | 1.459 | 30 |
| 79 | H 27 | 0.0200 0.0000 0.0000 | 0.39 | 1.058 | 28 |
| 80 | H 27 | −0.0027 0.0198 −0.0000 | 0.49 | 2.603 | 29 |
| 81 | H 27 | −0.0092 −0.0080 0.0159 | 0.39 | 2.469 | 29 |
| 82 | H 28 | 0.0200 0.0000 0.0000 | 0.33 | 2.402 | 29 |
| 83 | H 28 | −0.0027 0.0198 −0.0000 | 0.82 | 3.311 | 28 |
| 84 | H 28 | −0.0092 −0.0080 0.0159 | 1.48 | 8.069 | 29 |
| 85 | Sc 29 | 0.0200 0.0000 0.0000 | 2.17 | 11.159 | 28 |
| 86 | Sc 29 | −0.0027 0.0198 −0.0000 | 2.19 | 11.161 | 29 |
| 87 | Sc 29 | −0.0092 −0.0080 0.0159 | 2.56 | 11.735 | 29 |
| 88 | Fe 30 | 0.0200 0.0000 0.0000 | 4.43 | 22.231 | 29 |
| 89 | Fe 30 | −0.0027 0.0198 −0.0000 | 4.62 | 21.125 | 29 |
| 90 | Fe 30 | −0.0092 −0.0080 0.0159 | 3.77 | 20.919 | 30 |
| 91 | Co 31 | 0.0200 0.0000 0.0000 | 5.72 | 28.241 | 28 |
| 92 | Co 31 | −0.0027 0.0198 −0.0000 | 5.48 | 27.725 | 29 |
| 93 | Co 31 | −0.0092 −0.0080 0.0159 | 5.63 | 27.485 | 29 |
| 94 | Ga 32 | 0.0200 0.0000 0.0000 | 3.31 | 16.955 | 31 |
| 95 | Ga 32 | −0.0027 0.0198 −0.0000 | 3.29 | 17.200 | 28 |
| 96 | Ga 32 | −0.0092 −0.0080 0.0159 | 3.21 | 17.009 | 29 |
| 97 | Cs 33 | 0.0200 0.0000 0.0000 | 0.73 | 2.858 | 28 |
| 98 | Cs 33 | −0.0027 0.0198 −0.0000 | 0.20 | 1.279 | 29 |
| 99 | Cs 33 | −0.0092 −0.0080 0.0159 | 0.21 | 1.580 | 28 |
| 100 | Cs 34 | 0.0200 0.0000 0.0000 | 0.35 | 1.238 | 31 |
| 101 | Cs 34 | −0.0027 0.0198 −0.0000 | 0.06 | 1.021 | 29 |
| 102 | Cs 34 | −0.0092 −0.0080 0.0159 | 0.33 | 1.817 | 29 |
| 103 | Cs 35 | 0.0200 0.0000 0.0000 | 0.31 | 1.860 | 29 |
| 104 | Cs 35 | −0.0027 0.0198 −0.0000 | 0.40 | 1.276 | 28 |
| 105 | Cs 35 | −0.0092 −0.0080 0.0159 | 0.35 | 1.839 | 29 |
| 106 | Cs 36 | 0.0200 0.0000 0.0000 | 0.42 | 1.742 | 28 |
| 107 | Cs 36 | −0.0027 0.0198 −0.0000 | 0.34 | 1.639 | 28 |
| 108 | Cs 36 | −0.0092 −0.0080 0.0159 | 0.41 | 2.330 | 29 |
| 109 | Cs 37 | 0.0200 0.0000 0.0000 | 0.47 | 1.930 | 30 |
| 110 | Cs 37 | −0.0027 0.0198 −0.0000 | 0.77 | 3.301 | 29 |
| 111 | Cs 37 | −0.0092 −0.0080 0.0159 | 0.40 | 2.470 | 29 |
| 112 | Cs 38 | 0.0200 0.0000 0.0000 | 0.24 | 1.278 | 29 |
| 113 | Cs 38 | −0.0027 0.0198 −0.0000 | 0.38 | 1.918 | 30 |
| 114 | Cs 38 | −0.0092 −0.0080 0.0159 | 0.35 | 1.322 | 29 |
| 115 | Cs 39 | 0.0200 0.0000 0.0000 | 0.62 | 1.896 | 29 |
| 116 | Cs 39 | −0.0027 0.0198 −0.0000 | 0.42 | 2.904 | 28 |
| 117 | Cs 39 | −0.0092 −0.0080 0.0159 | 0.41 | 2.573 | 29 |
| 118 | Cs 40 | 0.0200 0.0000 0.0000 | 0.19 | 1.181 | 29 |
| 119 | Cs 40 | −0.0027 0.0198 −0.0000 | 0.57 | 1.987 | 29 |
| 120 | Cs 40 | −0.0092 −0.0080 0.0159 | 0.04 | 0.952 | 31 |
| 121 | Cs 41 | 0.0200 0.0000 0.0000 | 0.46 | 2.775 | 29 |
| 122 | Cs 41 | −0.0027 0.0198 −0.0000 | 0.26 | 1.407 | 29 |
| 123 | Cs 41 | −0.0092 −0.0080 0.0159 | 0.61 | 2.396 | 28 |
| 124 | Cs 42 | 0.0200 0.0000 0.0000 | 0.47 | 2.247 | 31 |
| 125 | Cs 42 | −0.0027 0.0198 −0.0000 | 0.25 | 1.620 | 29 |
| 126 | Cs 42 | −0.0092 −0.0080 0.0159 | 0.53 | 2.481 | 28 |
| 127 | Cs 43 | 0.0200 0.0000 0.0000 | 0.33 | 1.911 | 29 |
| 128 | Cs 43 | −0.0027 0.0198 −0.0000 | 0.47 | 2.202 | 31 |
| 129 | Cs 43 | −0.0092 −0.0080 0.0159 | 0.55 | 2.496 | 28 |
| 130 | Cs 44 | 0.0200 0.0000 0.0000 | 0.20 | 1.198 | 29 |
| 131 | Cs 44 | −0.0027 0.0198 −0.0000 | 0.44 | 2.063 | 29 |
| 132 | Cs 44 | −0.0092 −0.0080 0.0159 | 0.45 | 2.569 | 29 |
| 133 | Cs 45 | 0.0200 0.0000 0.0000 | 0.28 | 1.449 | 29 |
| 134 | Cs 45 | −0.0027 0.0198 −0.0000 | 0.35 | 2.177 | 28 |
| 135 | Cs 45 | −0.0092 −0.0080 0.0159 | 0.36 | 1.697 | 28 |
| 136 | Cs 46 | 0.0200 0.0000 0.0000 | 0.41 | 2.347 | 31 |
| 137 | Cs 46 | −0.0027 0.0198 −0.0000 | 0.33 | 1.830 | 29 |
| 138 | Cs 46 | −0.0092 −0.0080 0.0159 | 0.29 | 2.111 | 29 |
| 139 | Cs 47 | 0.0200 0.0000 0.0000 | 0.03 | 1.593 | 29 |
| 140 | Cs 47 | −0.0027 0.0198 −0.0000 | 0.47 | 1.338 | 29 |
| 141 | Cs 47 | −0.0092 −0.0080 0.0159 | 0.36 | 1.720 | 29 |
| 142 | Cs 48 | 0.0200 0.0000 0.0000 | 0.47 | 1.920 | 29 |
| 143 | Cs 48 | −0.0027 0.0198 −0.0000 | 0.30 | 1.250 | 29 |
| 144 | Cs 48 | −0.0092 −0.0080 0.0159 | 0.39 | 2.033 | 28 |
| 145 | H 1 | −0.0200 −0.0000 −0.0000 | 0.33 | 1.838 | 29 |
| 146 | H 1 | 0.0027 −0.0198 0.0000 | 0.52 | 2.497 | 29 |
| 147 | H 1 | 0.0092 0.0080 −0.0159 | 0.33 | 1.810 | 29 |
| 148 | H 2 | −0.0200 −0.0000 −0.0000 | 1.55 | 6.592 | 28 |
| 149 | H 2 | 0.0027 −0.0198 0.0000 | 0.74 | 4.277 | 30 |
| 150 | H 2 | 0.0092 0.0080 −0.0159 | 0.12 | 1.470 | 29 |
| 151 | H 3 | −0.0200 −0.0000 −0.0000 | 0.17 | 0.764 | 29 |
| 152 | H 3 | 0.0027 −0.0198 0.0000 | 0.23 | 0.988 | 29 |
| 153 | H 3 | 0.0092 0.0080 −0.0159 | 0.25 | 1.308 | 29 |
| 154 | H 4 | −0.0200 −0.0000 −0.0000 | 0.60 | 2.862 | 29 |
| 155 | H 4 | 0.0027 −0.0198 0.0000 | 0.49 | 2.867 | 31 |
| 156 | H 4 | 0.0092 0.0080 −0.0159 | 0.40 | 2.106 | 28 |
| 157 | H 5 | −0.0200 −0.0000 −0.0000 | 0.39 | 0.942 | 29 |
| 158 | H 5 | 0.0027 −0.0198 0.0000 | −0.01 | 0.765 | 28 |
| 159 | H 5 | 0.0092 0.0080 −0.0159 | 0.19 | 1.468 | 29 |
| 160 | H 6 | −0.0200 −0.0000 −0.0000 | 0.19 | 1.195 | 29 |
| 161 | H 6 | 0.0027 −0.0198 0.0000 | 0.41 | 1.480 | 29 |
| 162 | H 6 | 0.0092 0.0080 −0.0159 | 0.30 | 1.332 | 29 |
| 163 | H 7 | −0.0200 −0.0000 −0.0000 | 0.91 | 4.882 | 29 |
| 164 | H 7 | 0.0027 −0.0198 0.0000 | 1.02 | 4.648 | 30 |
| 165 | H 7 | 0.0092 0.0080 −0.0159 | 0.93 | 4.405 | 29 |
| 166 | H 8 | −0.0200 −0.0000 −0.0000 | 0.23 | 0.840 | 28 |
| 167 | H 8 | 0.0027 −0.0198 0.0000 | 0.18 | 0.709 | 30 |
| 168 | H 8 | 0.0092 0.0080 −0.0159 | 0.14 | 0.867 | 28 |
| 169 | H 9 | −0.0200 −0.0000 −0.0000 | 0.65 | 3.433 | 29 |
| 170 | H 9 | 0.0027 −0.0198 0.0000 | 0.92 | 5.273 | 32 |
| 171 | H 9 | 0.0092 0.0080 −0.0159 | 1.01 | 4.882 | 29 |
| 172 | H 10 | −0.0200 −0.0000 −0.0000 | 0.68 | 3.059 | 30 |
| 173 | H 10 | 0.0027 −0.0198 0.0000 | 0.43 | 2.060 | 29 |
| 174 | H 10 | 0.0092 0.0080 −0.0159 | 0.22 | 1.232 | 29 |
| 175 | H 11 | −0.0200 −0.0000 −0.0000 | 1.38 | 6.533 | 29 |
| 176 | H 11 | 0.0027 −0.0198 0.0000 | 1.19 | 5.264 | 29 |
| 177 | H 11 | 0.0092 0.0080 −0.0159 | 1.31 | 7.278 | 28 |
| 178 | H 12 | −0.0200 −0.0000 −0.0000 | 1.31 | 6.666 | 28 |
| 179 | H 12 | 0.0027 −0.0198 0.0000 | 1.22 | 5.689 | 34 |
| 180 | H 12 | 0.0092 0.0080 −0.0159 | 0.76 | 4.194 | 29 |
| 181 | H 13 | −0.0200 −0.0000 −0.0000 | 1.67 | 7.565 | 28 |
| 182 | H 13 | 0.0027 −0.0198 0.0000 | 0.68 | 3.697 | 29 |
| 183 | H 13 | 0.0092 0.0080 −0.0159 | 0.98 | 5.734 | 28 |
| 184 | H 14 | −0.0200 −0.0000 −0.0000 | 0.73 | 3.191 | 29 |
| 185 | H 14 | 0.0027 −0.0198 0.0000 | 0.70 | 3.760 | 31 |
| 186 | H 14 | 0.0092 0.0080 −0.0159 | 0.86 | 4.081 | 29 |
| 187 | H 15 | −0.0200 −0.0000 −0.0000 | 0.53 | 2.474 | 30 |
| 188 | H 15 | 0.0027 −0.0198 0.0000 | 0.70 | 3.788 | 29 |
| 189 | H 15 | 0.0092 0.0080 −0.0159 | 0.65 | 2.218 | 28 |
| 190 | H 16 | −0.0200 −0.0000 −0.0000 | 1.12 | 5.852 | 31 |
| 191 | H 16 | 0.0027 −0.0198 0.0000 | 1.06 | 5.127 | 30 |
| 192 | H 16 | 0.0092 0.0080 −0.0159 | 1.03 | 5.165 | 31 |
| 193 | H 17 | −0.0200 −0.0000 −0.0000 | 0.82 | 4.880 | 29 |
| 194 | H 17 | 0.0027 −0.0198 0.0000 | 1.37 | 5.850 | 29 |
| 195 | H 17 | 0.0092 0.0080 −0.0159 | 0.70 | 3.585 | 28 |
| 196 | H 18 | −0.0200 −0.0000 −0.0000 | 0.37 | 1.533 | 28 |
| 197 | H 18 | 0.0027 −0.0198 0.0000 | 0.19 | 1.038 | 30 |
| 198 | H 18 | 0.0092 0.0080 −0.0159 | 0.23 | 1.228 | 28 |
| 199 | H 19 | −0.0200 −0.0000 −0.0000 | 0.14 | 0.773 | 30 |
| 200 | H 19 | 0.0027 −0.0198 0.0000 | 0.28 | 1.410 | 29 |
| 201 | H 19 | 0.0092 0.0080 −0.0159 | 0.18 | 1.222 | 29 |
| 202 | H 20 | −0.0200 −0.0000 −0.0000 | 0.33 | 1.925 | 30 |
| 203 | H 20 | 0.0027 −0.0198 0.0000 | 0.47 | 2.497 | 28 |
| 204 | H 20 | 0.0092 0.0080 −0.0159 | 0.89 | 3.949 | 30 |
| 205 | H 21 | −0.0200 −0.0000 −0.0000 | 1.35 | 7.017 | 30 |
| 206 | H 21 | 0.0027 −0.0198 0.0000 | 1.18 | 4.818 | 29 |
| 207 | H 21 | 0.0092 0.0080 −0.0159 | 0.16 | 2.116 | 29 |
| 208 | H 22 | −0.0200 −0.0000 −0.0000 | 0.66 | 4.285 | 31 |
| 209 | H 22 | 0.0027 −0.0198 0.0000 | 1.34 | 6.768 | 31 |
| 210 | H 22 | 0.0092 0.0080 −0.0159 | 1.99 | 8.073 | 29 |
| 211 | H 23 | −0.0200 −0.0000 −0.0000 | 0.67 | 2.021 | 28 |
| 212 | H 23 | 0.0027 −0.0198 0.0000 | 0.71 | 3.169 | 29 |
| 213 | H 23 | 0.0092 0.0080 −0.0159 | 1.24 | 7.219 | 29 |
| 214 | H 24 | −0.0200 −0.0000 −0.0000 | 0.33 | 1.570 | 28 |
| 215 | H 24 | 0.0027 −0.0198 0.0000 | 0.02 | 0.734 | 29 |
| 216 | H 24 | 0.0092 0.0080 −0.0159 | 0.39 | 2.349 | 29 |
| 217 | H 25 | −0.0200 −0.0000 −0.0000 | 0.20 | 2.746 | 29 |
| 218 | H 25 | 0.0027 −0.0198 0.0000 | 0.86 | 3.951 | 29 |
| 219 | H 25 | 0.0092 0.0080 −0.0159 | 0.23 | 1.545 | 29 |
| 220 | H 26 | −0.0200 −0.0000 −0.0000 | 0.40 | 2.855 | 29 |
| 221 | H 26 | 0.0027 −0.0198 0.0000 | 1.05 | 3.928 | 28 |
| 222 | H 26 | 0.0092 0.0080 −0.0159 | 0.06 | 1.465 | 29 |
| 223 | H 27 | −0.0200 −0.0000 −0.0000 | 0.03 | 1.064 | 29 |
| 224 | H 27 | 0.0027 −0.0198 0.0000 | 0.54 | 2.530 | 32 |
| 225 | H 27 | 0.0092 0.0080 −0.0159 | 0.62 | 2.579 | 28 |
| 226 | H 28 | −0.0200 −0.0000 −0.0000 | 0.65 | 2.438 | 31 |
| 227 | H 28 | 0.0027 −0.0198 0.0000 | 0.52 | 3.401 | 29 |
| 228 | H 28 | 0.0092 0.0080 −0.0159 | 1.91 | 8.854 | 29 |
| 229 | Sc 29 | −0.0200 −0.0000 −0.0000 | 2.29 | 11.147 | 30 |
| 230 | Sc 29 | 0.0027 −0.0198 0.0000 | 2.27 | 11.182 | 28 |
| 231 | Sc 29 | 0.0092 0.0080 −0.0159 | 2.15 | 11.844 | 29 |
| 232 | Fe 30 | −0.0200 −0.0000 −0.0000 | 4.48 | 22.182 | 29 |
| 233 | Fe 30 | 0.0027 −0.0198 0.0000 | 3.83 | 21.087 | 29 |
| 234 | Fe 30 | 0.0092 0.0080 −0.0159 | 4.61 | 20.912 | 29 |
| 235 | Co 31 | −0.0200 −0.0000 −0.0000 | 5.60 | 28.325 | 28 |
| 236 | Co 31 | 0.0027 −0.0198 0.0000 | 5.63 | 27.769 | 29 |
| 237 | Co 31 | 0.0092 0.0080 −0.0159 | 5.37 | 27.523 | 29 |
| 238 | Ga 32 | −0.0200 −0.0000 −0.0000 | 3.51 | 17.359 | 29 |
| 239 | Ga 32 | 0.0027 −0.0198 0.0000 | 3.41 | 16.703 | 29 |
| 240 | Ga 32 | 0.0092 0.0080 −0.0159 | 3.61 | 17.240 | 28 |
| 241 | Cs 33 | −0.0200 −0.0000 −0.0000 | 0.39 | 2.795 | 28 |
| 242 | Cs 33 | 0.0027 −0.0198 0.0000 | 0.32 | 1.306 | 29 |
| 243 | Cs 33 | 0.0092 0.0080 −0.0159 | 0.43 | 1.576 | 29 |
| 244 | Cs 34 | −0.0200 −0.0000 −0.0000 | 0.15 | 1.231 | 30 |
| 245 | Cs 34 | 0.0027 −0.0198 0.0000 | 0.35 | 1.017 | 31 |
| 246 | Cs 34 | 0.0092 0.0080 −0.0159 | 0.40 | 1.748 | 28 |
| 247 | Cs 35 | −0.0200 −0.0000 −0.0000 | 0.43 | 1.861 | 28 |
| 248 | Cs 35 | 0.0027 −0.0198 0.0000 | 0.11 | 1.266 | 30 |
| 249 | Cs 35 | 0.0092 0.0080 −0.0159 | 0.38 | 1.842 | 28 |
| 250 | Cs 36 | −0.0200 −0.0000 −0.0000 | 0.27 | 1.728 | 29 |
| 251 | Cs 36 | 0.0027 −0.0198 0.0000 | 0.32 | 1.649 | 28 |
| 252 | Cs 36 | 0.0092 0.0080 −0.0159 | 0.53 | 2.327 | 31 |
| 253 | Cs 37 | −0.0200 −0.0000 −0.0000 | 0.30 | 1.912 | 30 |
| 254 | Cs 37 | 0.0027 −0.0198 0.0000 | 0.54 | 3.242 | 30 |
| 255 | Cs 37 | 0.0092 0.0080 −0.0159 | 0.58 | 2.449 | 29 |
| 256 | Cs 38 | −0.0200 −0.0000 −0.0000 | 0.28 | 1.314 | 28 |
| 257 | Cs 38 | 0.0027 −0.0198 0.0000 | 0.39 | 1.926 | 29 |
| 258 | Cs 38 | 0.0092 0.0080 −0.0159 | 0.17 | 1.292 | 29 |
| 259 | Cs 39 | −0.0200 −0.0000 −0.0000 | 0.15 | 1.923 | 29 |
| 260 | Cs 39 | 0.0027 −0.0198 0.0000 | 0.77 | 2.995 | 29 |
| 261 | Cs 39 | 0.0092 0.0080 −0.0159 | 0.61 | 2.560 | 29 |
| 262 | Cs 40 | −0.0200 −0.0000 −0.0000 | 0.28 | 1.154 | 31 |
| 263 | Cs 40 | 0.0027 −0.0198 0.0000 | 0.22 | 2.009 | 29 |
| 264 | Cs 40 | 0.0092 0.0080 −0.0159 | 0.33 | 0.962 | 29 |
| 265 | Cs 41 | −0.0200 −0.0000 −0.0000 | 0.68 | 2.884 | 29 |
| 266 | Cs 41 | 0.0027 −0.0198 0.0000 | 0.30 | 1.436 | 28 |
| 267 | Cs 41 | 0.0092 0.0080 −0.0159 | 0.36 | 2.459 | 28 |
| 268 | Cs 42 | −0.0200 −0.0000 −0.0000 | 0.43 | 2.213 | 29 |
| 269 | Cs 42 | 0.0027 −0.0198 0.0000 | 0.40 | 1.634 | 28 |
| 270 | Cs 42 | 0.0092 0.0080 −0.0159 | 0.46 | 2.421 | 29 |
| 271 | Cs 43 | −0.0200 −0.0000 −0.0000 | 0.44 | 1.954 | 29 |
| 272 | Cs 43 | 0.0027 −0.0198 0.0000 | 0.41 | 2.133 | 29 |
| 273 | Cs 43 | 0.0092 0.0080 −0.0159 | 0.44 | 2.446 | 29 |
| 274 | Cs 44 | −0.0200 −0.0000 −0.0000 | 0.29 | 1.255 | 29 |
| 275 | Cs 44 | 0.0027 −0.0198 0.0000 | 0.40 | 2.135 | 28 |
| 276 | Cs 44 | 0.0092 0.0080 −0.0159 | 0.60 | 2.640 | 31 |
| 277 | Cs 45 | −0.0200 −0.0000 −0.0000 | 0.28 | 1.374 | 31 |
| 278 | Cs 45 | 0.0027 −0.0198 0.0000 | 0.51 | 2.117 | 29 |
| 279 | Cs 45 | 0.0092 0.0080 −0.0159 | 0.31 | 1.691 | 29 |
| 280 | Cs 46 | −0.0200 −0.0000 −0.0000 | 0.53 | 2.368 | 28 |
| 281 | Cs 46 | 0.0027 −0.0198 0.0000 | 0.40 | 1.821 | 30 |
| 282 | Cs 46 | 0.0092 0.0080 −0.0159 | 0.55 | 2.057 | 31 |
| 283 | Cs 47 | −0.0200 −0.0000 −0.0000 | 0.61 | 1.592 | 28 |
| 284 | Cs 47 | 0.0027 −0.0198 0.0000 | 0.06 | 1.341 | 29 |
| 285 | Cs 47 | 0.0092 0.0080 −0.0159 | 0.33 | 1.724 | 31 |
| 286 | Cs 48 | −0.0200 −0.0000 −0.0000 | 0.29 | 1.896 | 29 |
| 287 | Cs 48 | 0.0027 −0.0198 0.0000 | 0.21 | 1.259 | 29 |
| 288 | Cs 48 | 0.0092 0.0080 −0.0159 | 0.44 | 2.078 | 29 |

## The run that the report quotes

```
DAV:  22    -0.582798638544E+03   -0.14570E-03   -0.10269E-03  9728   0.161E-01    0.700E-02
DAV:  23    -0.582798806837E+03   -0.16829E-03   -0.25128E-03  9704   0.216E-01    0.582E-02
DAV:  24    -0.582798893486E+03   -0.86650E-04   -0.16052E-03  9432   0.167E-01    0.545E-02
DAV:  25    -0.582798923434E+03   -0.29948E-04   -0.42770E-04  8656   0.913E-02    0.316E-02
DAV:  26    -0.582798928171E+03   -0.47365E-05   -0.36794E-04  7368   0.952E-02    0.186E-02
DAV:  27    -0.582798934150E+03   -0.59794E-05   -0.72197E-05  7432   0.445E-02    0.175E-02
DAV:  28    -0.582798933566E+03    0.58460E-06   -0.12315E-05  6688   0.299E-02
   1 F= -.58279893E+03 E0= -.58279893E+03  d E =-.343162E-64  mag=     1.0000
```

```
  FREE ENERGIE OF THE ION-ELECTRON SYSTEM (eV)
  ---------------------------------------------------
  free  energy   TOTEN  =      -582.79893357 eV

  energy  without entropy=     -582.79893357  energy(sigma->0) =     -582.79893357
 POSITION                                       TOTAL-FORCE (eV/Angst)
 -----------------------------------------------------------------------------------
     -0.01642      8.83845      2.35325        -0.002149     -0.001261     -0.005104
      7.58122      8.84544      0.27747         0.012770     -0.004408     -0.005952
     -2.39508      5.68072      2.98679         0.000778      0.002051      0.000267
      2.38851      8.82519      3.36225         0.002367     -0.004826     -0.003171
     -5.08306      3.88922      7.58878         0.010811     -0.007134     -0.003518
      0.41654      3.63649      4.22705        -0.001816      0.005697      0.002747
      2.41211      1.00913      7.11317        -0.088863      0.041818      0.052504
      2.60505      5.54289      0.38762         0.002344      0.001527      0.000095
      2.59714      0.98195      4.86337        -0.062880      0.022988     -0.044378
      0.58628     -0.04189      3.47444         0.002321      0.000458     -0.002018
      2.15031     -0.79528      5.96665        -0.122004     -0.074428     -0.003104
      4.30837      1.38555      6.14001        -0.105909     -0.060879     -0.008468
     -3.64541     -2.38429      7.93170         0.006595     -0.001718     -0.006904
      3.95347     -0.48252      7.26990        -0.057159      0.019445     -0.029099
     -4.38405      7.28936      5.84890         0.001487     -0.002757      0.012878
      4.13739     -0.53289      5.06264        -0.097381      0.045256      0.053268
     -1.48096     -3.80579      8.08800        -0.008227      0.008568     -0.001094
      3.84875      5.50354      3.90563         0.002885     -0.000603      0.000171
      5.99315      3.09743      1.89889        -0.001317     -0.001017     -0.004335
      3.01983     -0.05395      2.27020        -0.001615     -0.000089      0.003693
     -0.36976      5.99613      8.86530        -0.003383      0.009601     -0.012976
     -1.53162     -1.66020      6.60773        -0.010361     -0.001757      0.016316
      1.49917      6.04629      7.72892         0.012840      0.005900     -0.004419
     -2.81963      1.54867      4.57245        -0.001497     -0.007388     -0.007444
      0.30398      4.00191      8.16347        -0.017867      0.001285     -0.014943
      8.43189     -0.16375      0.98859        -0.008842      0.011495     -0.013391
      0.12296      8.27803      4.85314        -0.007768      0.000612      0.004195
      5.65425      8.99718      1.37410         0.007894     -0.006732      0.012205
      2.34105     -1.03701      3.89980        -0.010336      0.000119     -0.017059
      6.22609      9.71486      0.05601         0.001290     -0.020639      0.017102
      3.24413      0.25658      6.06272         0.563912      0.020091     -0.019211
     -2.36769     -2.90991      7.13043         0.003946      0.005480      0.016423
     -0.20979      1.27398      6.02532        -0.015623      0.004168      0.002382
     -1.64157      2.63145      2.26096        -0.004631      0.006151      0.002957
      6.38287      4.16620      4.67961         0.002923     -0.006850     -0.000994
      9.36970      6.53217      0.17971        -0.005764     -0.001953     -0.002698
      1.10412      6.22828      2.91917        -0.003948     -0.006302      0.000156
      5.49584      6.11878      1.30961         0.000082      0.000858     -0.004895
      2.75238      3.82644      6.19962        -0.013891      0.009199      0.002447
      2.87756      2.83461      2.27882         0.001694     -0.007900      0.006113
     -4.07499      0.48814      6.88724        -0.002240      0.001335     -0.004519
      2.57208      8.78692      0.44944        -0.000725      0.003590     -0.000402
     -0.98134     10.64320      0.37954         0.002733     -0.001185     -0.002209
      1.44575     -2.30052      8.13613         0.000721     -0.001735      0.004976
      3.20686      7.83718      5.91459         0.000335      0.002889      0.000798
      5.93427      0.19294      2.87406         0.003870      0.002027      0.009496
     -1.08164      5.63961      5.98383         0.015268     -0.008519      0.002652
     -2.89906      8.83897      3.33502        -0.003670     -0.002527     -0.001535
 -----------------------------------------------------------------------------------
    total drift:                               -0.000133      0.006037      0.002344
```

## Frequencies at the wave vectors that the supercell holds, in THz
